# A comparison of methods: CsZnCuF4 (part 1 of 2)

The nominal charges in CsZnCuF4 are Cs +1, Zn +2, Cu +1 and F -1.

VASP's OUTCAR for polymorph S1, relaxed in r2SCAN+D3(BJ)
  FREE ENERGIE OF THE ION-ELECTRON SYSTEM (eV)
  ---------------------------------------------------
  free  energy   TOTEN  =      -302.21900572 eV
  energy  without entropy=     -302.21900572  energy(sigma->0) =     -302.21900572
 Edisp (eV)   -1.98607
  in kB      -3.86521    -3.55515    -3.66941     0.04240     0.14239     0.03585
  external pressure =       -3.70 kB  Pullay stress =        0.00 kB
 VOLUME and BASIS-vectors are now :
 -----------------------------------------------------------------------------
  energy-cutoff  :      600.00
  volume of cell :      455.03
      direct lattice vectors                 reciprocal lattice vectors
     6.215927351 -0.002123375 -0.001358157     0.160877162  0.000202147  0.000235232
    -0.009129803  7.251121604  0.012683860     0.000049051  0.137894178  0.008908311
    -0.013940499 -0.652120528 10.094428467     0.000021584 -0.000173240  0.099053387
  length of vectors
     6.215927862  7.251138445 10.115480295     0.160877461  0.138181637  0.099053541

VASP's OUTCAR for polymorph S1, relaxed in r2SCAN+D4
  FREE ENERGIE OF THE ION-ELECTRON SYSTEM (eV)
  ---------------------------------------------------
  free  energy   TOTEN  =      -301.63430359 eV
  energy  without entropy=     -301.63430359  energy(sigma->0) =     -301.63430359
  Edisp (eV):   -1.38823
  in kB      -5.73374    -5.96780    -5.35303     0.05852     0.41233     0.16705
  external pressure =       -5.68 kB  Pullay stress =        0.00 kB
 VOLUME and BASIS-vectors are now :
 -----------------------------------------------------------------------------
  energy-cutoff  :      600.00
  volume of cell :      459.50
      direct lattice vectors                 reciprocal lattice vectors
     6.243599156 -0.002976464 -0.000521005     0.160164154  0.000223033  0.000212309
    -0.010157979  7.267168528  0.028868136     0.000066299  0.137571201  0.008575928
    -0.012542072 -0.631147473 10.124682261     0.000008053 -0.000392240  0.098744090
  length of vectors
     6.243599887  7.267232965 10.144343020     0.160164450  0.137838261  0.098744870

VASP's OUTCAR for polymorph S1, relaxed in r2SCAN+rVV10
  FREE ENERGIE OF THE ION-ELECTRON SYSTEM (eV)
  ---------------------------------------------------
  free  energy   TOTEN  =      -291.54581311 eV
  energy  without entropy=     -291.54581311  energy(sigma->0) =     -291.54581311
  in kB      -3.94884    -3.54501    -3.35172    -0.06160    -0.04893    -0.16766
  external pressure =       -3.62 kB  Pullay stress =        0.00 kB
 VOLUME and BASIS-vectors are now :
 -----------------------------------------------------------------------------
  energy-cutoff  :      600.00
  volume of cell :      450.45
      direct lattice vectors                 reciprocal lattice vectors
     6.188135891  0.015343670  0.006013524     0.161598974  0.000250245 -0.000042163
    -0.011243359  7.242894249 -0.104717634    -0.000349587  0.138169825  0.007194191
     0.003435069 -0.523670010 10.057641019    -0.000100261  0.001438440  0.099501823
  length of vectors
     6.188157835  7.243659938 10.071265310     0.161599174  0.138357432  0.099512270

VASP's OUTCAR for polymorph S2, relaxed in r2SCAN+D3(BJ)
  FREE ENERGIE OF THE ION-ELECTRON SYSTEM (eV)
  ---------------------------------------------------
  free  energy   TOTEN  =      -604.09904913 eV
  energy  without entropy=     -604.09904913  energy(sigma->0) =     -604.09904913
 Edisp (eV)   -3.96705
  in kB      -3.89811    -3.55274    -3.57175    -0.00302     0.00018    -0.01629
  external pressure =       -3.67 kB  Pullay stress =        0.00 kB
 VOLUME and BASIS-vectors are now :
 -----------------------------------------------------------------------------
  energy-cutoff  :      600.00
  volume of cell :      911.24
      direct lattice vectors                 reciprocal lattice vectors
     6.218783862 -0.006976602  0.005292546     0.160794347 -0.010842885 -0.003956156
     0.485919207  7.209445443 -0.009636955     0.000160633  0.138688175 -0.005926690
     0.558529455  0.867811287 20.322452278    -0.000041799  0.000068590  0.049204880
  length of vectors
     6.218790027  7.225808879 20.348639221     0.161208069  0.138814845  0.049204945

VASP's OUTCAR for polymorph S2, relaxed in r2SCAN+D4
  FREE ENERGIE OF THE ION-ELECTRON SYSTEM (eV)
  ---------------------------------------------------
  free  energy   TOTEN  =      -602.93625561 eV
  energy  without entropy=     -602.93625561  energy(sigma->0) =     -602.93625561
  Edisp (eV):   -2.78745
  in kB      -2.80757    -2.29669    -2.40563     0.03527     0.08443     0.02191
  external pressure =       -2.50 kB  Pullay stress =        0.00 kB
 VOLUME and BASIS-vectors are now :
 -----------------------------------------------------------------------------
  energy-cutoff  :      600.00
  volume of cell :      914.83
      direct lattice vectors                 reciprocal lattice vectors
     6.226996305 -0.019071342  0.013278925     0.160567722 -0.010521222 -0.004161964
     0.472520635  7.216598249 -0.013423197     0.000436715  0.138529997 -0.005834117
     0.583607259  0.855325691 20.353232383    -0.000104470  0.000098226  0.049131113
  length of vectors
     6.227039668  7.232063759 20.379554654     0.160965870  0.138653480  0.049131322

VASP's OUTCAR for polymorph S2, relaxed in r2SCAN+rVV10
  FREE ENERGIE OF THE ION-ELECTRON SYSTEM (eV)
  ---------------------------------------------------
  free  energy   TOTEN  =      -582.73872065 eV
  energy  without entropy=     -582.73872065  energy(sigma->0) =     -582.73872065
  in kB      -4.25104    -3.93626    -3.97523     0.00841    -0.00115     0.01712
  external pressure =       -4.05 kB  Pullay stress =        0.00 kB
 VOLUME and BASIS-vectors are now :
 -----------------------------------------------------------------------------
  energy-cutoff  :      600.00
  volume of cell :      904.12
      direct lattice vectors                 reciprocal lattice vectors
     6.197432045  0.044304254 -0.006592084     0.161423110 -0.009837306 -0.004107872
     0.440944770  7.202914417  0.078241149    -0.000998197  0.138943969 -0.004618642
     0.557115694  0.677776352 20.269338418     0.000056352 -0.000539533  0.049352094
  length of vectors
     6.197593910  7.216822713 20.288317786     0.161774744  0.139024296  0.049355075

VASP's OUTCAR for polymorph S41, relaxed in r2SCAN+D3(BJ)
  FREE ENERGIE OF THE ION-ELECTRON SYSTEM (eV)
  ---------------------------------------------------
  free  energy   TOTEN  =      -301.85366369 eV
  energy  without entropy=     -301.85366369  energy(sigma->0) =     -301.85366369
 Edisp (eV)   -1.94302
  in kB      -3.80419    -3.94002    -3.75687     0.00000     0.00000     0.05915
  external pressure =       -3.83 kB  Pullay stress =        0.00 kB
 VOLUME and BASIS-vectors are now :
 -----------------------------------------------------------------------------
  energy-cutoff  :      600.00
  volume of cell :      464.92
      direct lattice vectors                 reciprocal lattice vectors
     0.000000000 -6.476501387  0.000000000     0.000000000 -0.154404352  0.000000000
    -7.222860788  0.000000000 -0.015526517    -0.138427773  0.000000000 -0.010012844
     0.718786305  0.000000000 -9.937235696     0.000216288  0.000000000 -0.100615963
  length of vectors
     6.476501387  7.222877476  9.963197631     0.154404352  0.138789428  0.100616195

VASP's OUTCAR for polymorph S41, relaxed in r2SCAN+D4
  FREE ENERGIE OF THE ION-ELECTRON SYSTEM (eV)
  ---------------------------------------------------
  free  energy   TOTEN  =      -301.28454388 eV
  energy  without entropy=     -301.28454388  energy(sigma->0) =     -301.28454388
  Edisp (eV):   -1.36673
  in kB      -2.73882    -3.06528    -2.88832     0.00000     0.00000    -0.01741
  external pressure =       -2.90 kB  Pullay stress =        0.00 kB
 VOLUME and BASIS-vectors are now :
 -----------------------------------------------------------------------------
  energy-cutoff  :      600.00
  volume of cell :      466.93
      direct lattice vectors                 reciprocal lattice vectors
     0.000000000 -6.491737162  0.000000000     0.000000000 -0.154041973  0.000000000
    -7.223500066  0.000000000 -0.025100175    -0.138402951  0.000000000 -0.009811766
     0.705734784  0.000000000 -9.954964328     0.000348965  0.000000000 -0.100427655
  length of vectors
     6.491737162  7.223543675  9.979948715     0.154041973  0.138750306  0.100428261

VASP's OUTCAR for polymorph S41, relaxed in r2SCAN+rVV10
  FREE ENERGIE OF THE ION-ELECTRON SYSTEM (eV)
  ---------------------------------------------------
  free  energy   TOTEN  =      -291.15069350 eV
  energy  without entropy=     -291.15069350  energy(sigma->0) =     -291.15069350
  in kB      -3.77866    -4.01153    -3.69125     0.00000     0.00000    -0.27295
  external pressure =       -3.83 kB  Pullay stress =        0.00 kB
 VOLUME and BASIS-vectors are now :
 -----------------------------------------------------------------------------
  energy-cutoff  :      600.00
  volume of cell :      459.51
      direct lattice vectors                 reciprocal lattice vectors
    -0.000000000 -6.430779818  0.000000000     0.000000000 -0.155502136  0.000000000
    -7.220691931 -0.000000000  0.117252866    -0.138622506  0.000000000 -0.008105674
     0.579186789  0.000000000 -9.905200053    -0.001640945  0.000000000 -0.101053023
  length of vectors
     6.430779818  7.221643871  9.922118999     0.155502136  0.138859286  0.101066346

VASP's OUTCAR for polymorph S32, relaxed in r2SCAN+D3(BJ)
  FREE ENERGIE OF THE ION-ELECTRON SYSTEM (eV)
  ---------------------------------------------------
  free  energy   TOTEN  =      -603.78965400 eV
  energy  without entropy=     -603.78965400  energy(sigma->0) =     -603.78965400
 Edisp (eV)   -3.94574
  in kB      -4.33054    -4.02717    -4.00135     0.06703    -0.01153     0.02467
  external pressure =       -4.12 kB  Pullay stress =        0.00 kB
 VOLUME and BASIS-vectors are now :
 -----------------------------------------------------------------------------
  energy-cutoff  :      600.00
  volume of cell :      915.92
      direct lattice vectors                 reciprocal lattice vectors
     6.214888453  0.006583277  0.003768049     0.160902670  0.000910645  0.000493110
    -0.041293698  7.288804111  0.013698300    -0.000149916  0.137181599  0.007592508
    -0.055625316 -1.119007914 20.217162220    -0.000029887 -0.000093118  0.049457690
  length of vectors
     6.214893082  7.288933954 20.248183156     0.160906003  0.137391629  0.049457786

VASP's OUTCAR for polymorph S32, relaxed in r2SCAN+D4
  FREE ENERGIE OF THE ION-ELECTRON SYSTEM (eV)
  ---------------------------------------------------
  free  energy   TOTEN  =      -602.62981998 eV
  energy  without entropy=     -602.62981998  energy(sigma->0) =     -602.62981998
  Edisp (eV):   -2.76735
  in kB      -3.82233    -3.58626    -3.46938     0.04797     0.02675     0.01598
  external pressure =       -3.63 kB  Pullay stress =        0.00 kB
 VOLUME and BASIS-vectors are now :
 -----------------------------------------------------------------------------
  energy-cutoff  :      600.00
  volume of cell :      921.35
      direct lattice vectors                 reciprocal lattice vectors
     6.230132658  0.008103418  0.004512144     0.160508752  0.000870282  0.000471869
    -0.039627503  7.295909404  0.023436813    -0.000183597  0.137038364  0.007391561
    -0.053651313 -1.093175092 20.265960572    -0.000035524 -0.000158673  0.049335171
  length of vectors
     6.230139562  7.296054664 20.295493789     0.160511805  0.137237685  0.049335439

VASP's OUTCAR for polymorph S32, relaxed in r2SCAN+rVV10
  FREE ENERGIE OF THE ION-ELECTRON SYSTEM (eV)
  ---------------------------------------------------
  free  energy   TOTEN  =      -582.42564524 eV
  energy  without entropy=     -582.42564524  energy(sigma->0) =     -582.42564524
  in kB      -4.62263    -4.34996    -4.18409     0.01328    -0.08598     0.04964
  external pressure =       -4.39 kB  Pullay stress =        0.00 kB
 VOLUME and BASIS-vectors are now :
 -----------------------------------------------------------------------------
  energy-cutoff  :      600.00
  volume of cell :      908.38
      direct lattice vectors                 reciprocal lattice vectors
     6.193319207 -0.026152217 -0.005531598     0.161465410  0.000412886 -0.000718549
    -0.018012331  7.277319042  0.134063729     0.000575895  0.137513144 -0.005345566
     0.087752438  0.783672434 20.169201582     0.000040455 -0.000913930  0.049615879
  length of vectors
     6.193376893  7.278576095 20.184611352     0.161467536  0.137618209  0.049624312

VASP's OUTCAR for polymorph S3, relaxed in r2SCAN+D3(BJ)
  FREE ENERGIE OF THE ION-ELECTRON SYSTEM (eV)
  ---------------------------------------------------
  free  energy   TOTEN  =      -301.74997543 eV
  energy  without entropy=     -301.74997543  energy(sigma->0) =     -301.74997543
 Edisp (eV)   -2.01017
  in kB      -3.54206    -3.65332    -3.86185     0.00000     0.00000     0.14632
  external pressure =       -3.69 kB  Pullay stress =        0.00 kB
 VOLUME and BASIS-vectors are now :
 -----------------------------------------------------------------------------
  energy-cutoff  :      600.00
  volume of cell :      450.06
      direct lattice vectors                 reciprocal lattice vectors
     0.000000000 -4.028584384  0.000000000    -0.053165370 -0.248226152 -0.018877474
    -9.408346216  2.014292192  0.010499568    -0.106330740 -0.000000000 -0.037754948
     4.217824240  0.000000000-11.878823686    -0.000093985 -0.000000000 -0.084216791
  length of vectors
     4.028584384  9.621562336 12.605415245     0.254556748  0.112834668  0.084216843

VASP's OUTCAR for polymorph S3, relaxed in r2SCAN+D4
  FREE ENERGIE OF THE ION-ELECTRON SYSTEM (eV)
  ---------------------------------------------------
  free  energy   TOTEN  =      -301.16175777 eV
  energy  without entropy=     -301.16175777  energy(sigma->0) =     -301.16175777
  Edisp (eV):   -1.41839
  in kB      -2.04802    -2.15098    -2.41077    -0.00000     0.00000     0.18295
  external pressure =       -2.20 kB  Pullay stress =        0.00 kB
 VOLUME and BASIS-vectors are now :
 -----------------------------------------------------------------------------
  energy-cutoff  :      600.00
  volume of cell :      450.89
      direct lattice vectors                 reciprocal lattice vectors
     0.000000000 -4.030605084  0.000000000    -0.053116187 -0.248101707 -0.018888409
    -9.418123331  2.015302542  0.013489986    -0.106232375 -0.000000000 -0.037776818
     4.225962448  0.000000000-11.883849607    -0.000120590 -0.000000000 -0.084190699
  length of vectors
     4.030605084  9.631338089 12.612875965     0.254425938  0.112749304  0.084190786

VASP's OUTCAR for polymorph S3, relaxed in r2SCAN+rVV10
  FREE ENERGIE OF THE ION-ELECTRON SYSTEM (eV)
  ---------------------------------------------------
  free  energy   TOTEN  =      -291.09574406 eV
  energy  without entropy=     -291.09574406  energy(sigma->0) =     -291.09574406
  in kB      -2.82331    -2.54308    -2.53259    -0.00000    -0.00000    -0.18349
  external pressure =       -2.63 kB  Pullay stress =        0.00 kB
 VOLUME and BASIS-vectors are now :
 -----------------------------------------------------------------------------
  energy-cutoff  :      600.00
  volume of cell :      446.23
      direct lattice vectors                 reciprocal lattice vectors
    -0.000000000 -4.022001413 -0.000000000    -0.053320696 -0.248632434 -0.018810840
    -9.382553826  2.011000707  0.015113834    -0.106641393  0.000000000 -0.037621680
     4.174017151 -0.000000000-11.831555723    -0.000136226  0.000000000 -0.084567797
  length of vectors
     4.022001413  9.595658839 12.546239676     0.254980453  0.113083056  0.084567907

VASP's OUTCAR for polymorph S7, relaxed in r2SCAN+D3(BJ)
  FREE ENERGIE OF THE ION-ELECTRON SYSTEM (eV)
  ---------------------------------------------------
  free  energy   TOTEN  =      -452.61964090 eV
  energy  without entropy=     -452.61964090  energy(sigma->0) =     -452.61964090
 Edisp (eV)   -3.01871
  in kB      -3.17165    -3.00284    -2.96271     0.00000    -0.00000     0.00000
  external pressure =       -3.05 kB  Pullay stress =        0.00 kB
 VOLUME and BASIS-vectors are now :
 -----------------------------------------------------------------------------
  energy-cutoff  :      600.00
  volume of cell :      674.37
      direct lattice vectors                 reciprocal lattice vectors
     4.028742382  0.000000000 -0.000000000     0.248216417  0.056449978 -0.000000000
    -2.014371191  8.857399359  9.449085918     0.000000000  0.056449978  0.052915171
     2.014371191 -8.857399359  9.449085918     0.000000000 -0.056449978  0.052915171
  length of vectors
     4.028742382 13.107114076 13.107114076     0.254554493  0.077373221  0.077373221

VASP's OUTCAR for polymorph S7, relaxed in r2SCAN+D4
  FREE ENERGIE OF THE ION-ELECTRON SYSTEM (eV)
  ---------------------------------------------------
  free  energy   TOTEN  =      -451.73784746 eV
  energy  without entropy=     -451.73784746  energy(sigma->0) =     -451.73784746
  Edisp (eV):   -2.12283
  in kB      -3.77947    -3.54708    -3.55726    -0.00000    -0.00000     0.00000
  external pressure =       -3.63 kB  Pullay stress =        0.00 kB
 VOLUME and BASIS-vectors are now :
 -----------------------------------------------------------------------------
  energy-cutoff  :      600.00
  volume of cell :      677.99
      direct lattice vectors                 reciprocal lattice vectors
     4.032614559  0.000000000  0.000000000     0.247978076  0.056340431 -0.000000000
    -2.016307279  8.874621479  9.472275986     0.000000000  0.056340431  0.052785624
     2.016307279 -8.874621479  9.472275986     0.000000000 -0.056340431  0.052785624
  length of vectors
     4.032614559 13.135768489 13.135768489     0.254297799  0.077204704  0.077204704

VASP's OUTCAR for polymorph S7, relaxed in r2SCAN+rVV10
  FREE ENERGIE OF THE ION-ELECTRON SYSTEM (eV)
  ---------------------------------------------------
  free  energy   TOTEN  =      -436.63836487 eV
  energy  without entropy=     -436.63836487  energy(sigma->0) =     -436.63836487
  in kB      -2.99541    -3.45660    -2.55654     0.00000    -0.00000     0.00000
  external pressure =       -3.00 kB  Pullay stress =        0.00 kB
 VOLUME and BASIS-vectors are now :
 -----------------------------------------------------------------------------
  energy-cutoff  :      600.00
  volume of cell :      669.75
      direct lattice vectors                 reciprocal lattice vectors
     4.022816592 -0.000000000 -0.000000000     0.248582051  0.056525134 -0.000000000
    -2.011408296  8.845622548  9.410679947     0.000000000  0.056525134  0.053131124
     2.011408296 -8.845622548  9.410679947    -0.000000000 -0.056525134  0.053131124
  length of vectors
     4.022816592 13.071025157 13.071025157     0.254927690  0.077575815  0.077575815

VASP's OUTCAR for polymorph S9, relaxed in r2SCAN+D3(BJ)
  FREE ENERGIE OF THE ION-ELECTRON SYSTEM (eV)
  ---------------------------------------------------
  free  energy   TOTEN  =      -603.48877167 eV
  energy  without entropy=     -603.48877167  energy(sigma->0) =     -603.48877167
 Edisp (eV)   -4.02468
  in kB      -3.99451    -4.17748    -4.06477    -0.00000     0.00000    -0.00772
  external pressure =       -4.08 kB  Pullay stress =        0.00 kB
 VOLUME and BASIS-vectors are now :
 -----------------------------------------------------------------------------
  energy-cutoff  :      600.00
  volume of cell :      899.26
      direct lattice vectors                 reciprocal lattice vectors
    -0.000000000 -4.029286931  0.000000000    -0.038607995 -0.248182871 -0.016839507
   -12.945134973  2.014643465 -0.012725560    -0.077273009  0.000000000  0.024324029
    -5.428643459  2.014643465-17.245811662     0.000057019 -0.000000000 -0.058003042
  length of vectors
     4.029286931 13.100972090 18.191948164     0.251731770  0.081010964  0.058003070

VASP's OUTCAR for polymorph S9, relaxed in r2SCAN+D4
  FREE ENERGIE OF THE ION-ELECTRON SYSTEM (eV)
  ---------------------------------------------------
  free  energy   TOTEN  =      -602.31157182 eV
  energy  without entropy=     -602.31157182  energy(sigma->0) =     -602.31157182
  Edisp (eV):   -2.82882
  in kB      -4.15561    -4.36252    -4.25291     0.00000     0.00000    -0.02249
  external pressure =       -4.26 kB  Pullay stress =        0.00 kB
 VOLUME and BASIS-vectors are now :
 -----------------------------------------------------------------------------
  energy-cutoff  :      600.00
  volume of cell :      904.42
      direct lattice vectors                 reciprocal lattice vectors
     0.000000000 -4.033654271  0.000000000    -0.038504265 -0.247914157 -0.016797570
   -12.978886001  2.016827136 -0.015331933    -0.077076909  0.000000000  0.024289793
    -5.446226551  2.016827136-17.282086393     0.000068379 -0.000000000 -0.057884933
  length of vectors
     4.033654271 13.134660582 18.231826168     0.251448138  0.080813637  0.057884973

VASP's OUTCAR for polymorph S9, relaxed in r2SCAN+rVV10
  FREE ENERGIE OF THE ION-ELECTRON SYSTEM (eV)
  ---------------------------------------------------
  free  energy   TOTEN  =      -582.18118223 eV
  energy  without entropy=     -582.18118223  energy(sigma->0) =     -582.18118223
  in kB      -3.79738    -3.82153    -3.87180     0.00000    -0.00000    -0.03592
  external pressure =       -3.83 kB  Pullay stress =        0.00 kB
 VOLUME and BASIS-vectors are now :
 -----------------------------------------------------------------------------
  energy-cutoff  :      600.00
  volume of cell :      892.71
      direct lattice vectors                 reciprocal lattice vectors
    -0.000000000 -4.024056895 -0.000000000    -0.038711084 -0.248505433 -0.017020444
   -12.901862805  2.012028448 -0.032602498    -0.077569130 -0.000000000  0.024116859
    -5.350145454  2.012028448-17.208133324     0.000146962  0.000000000 -0.058157747
  length of vectors
     4.024056895 13.057847650 18.132627149     0.252077753  0.081231723  0.058157933

VASP's OUTCAR for polymorph S4, relaxed in r2SCAN+D3(BJ)
  FREE ENERGIE OF THE ION-ELECTRON SYSTEM (eV)
  ---------------------------------------------------
  free  energy   TOTEN  =      -603.45059086 eV
  energy  without entropy=     -603.45059086  energy(sigma->0) =     -603.45059086
 Edisp (eV)   -3.90758
  in kB      -3.80583    -4.19748    -3.94255     0.00410     0.00045    -0.02709
  external pressure =       -3.98 kB  Pullay stress =        0.00 kB
 VOLUME and BASIS-vectors are now :
 -----------------------------------------------------------------------------
  energy-cutoff  :      600.00
  volume of cell :      926.63
      direct lattice vectors                 reciprocal lattice vectors
     4.044363693  0.000139245 -0.002581132     0.247273164  0.000014125  0.024256578
    -0.000717753 12.568798623 -0.000002149     0.000014740  0.079562104  0.027387799
    -1.787949556 -6.275057612 18.230130455     0.000035010  0.000000011  0.054857680
  length of vectors
     4.044364519 12.568798643 19.362612635     0.248460056  0.084144044  0.054857691

VASP's OUTCAR for polymorph S4, relaxed in r2SCAN+D4
  FREE ENERGIE OF THE ION-ELECTRON SYSTEM (eV)
  ---------------------------------------------------
  free  energy   TOTEN  =      -602.31450040 eV
  energy  without entropy=     -602.31450040  energy(sigma->0) =     -602.31450040
  Edisp (eV):   -2.75730
  in kB      -3.48431    -3.86336    -3.71282     0.00728     0.00517    -0.02208
  external pressure =       -3.69 kB  Pullay stress =        0.00 kB
 VOLUME and BASIS-vectors are now :
 -----------------------------------------------------------------------------
  energy-cutoff  :      600.00
  volume of cell :      930.79
      direct lattice vectors                 reciprocal lattice vectors
     4.049260147  0.000100576 -0.003581600     0.246980179  0.000015121  0.024290232
    -0.000839000 12.595859259  0.000689855     0.000022222  0.079389673  0.027352742
    -1.794549153 -6.287544876 18.250675438     0.000048468 -0.000002998  0.054796226
  length of vectors
     4.049261732 12.595859306 19.386613453     0.248171764  0.083969597  0.054796247

VASP's OUTCAR for polymorph S4, relaxed in r2SCAN+rVV10
  FREE ENERGIE OF THE ION-ELECTRON SYSTEM (eV)
  ---------------------------------------------------
  free  energy   TOTEN  =      -582.09951409 eV
  energy  without entropy=     -582.09951409  energy(sigma->0) =     -582.09951409
  in kB      -4.18799    -4.61851    -4.43643     0.00056    -0.00125    -0.02525
  external pressure =       -4.41 kB  Pullay stress =        0.00 kB
 VOLUME and BASIS-vectors are now :
 -----------------------------------------------------------------------------
  energy-cutoff  :      600.00
  volume of cell :      920.84
      direct lattice vectors                 reciprocal lattice vectors
     4.039518547  0.000295836 -0.003040906     0.247572277  0.000009522  0.023942565
     0.000225078 12.520816993 -0.007307034     0.000014820  0.079883017  0.027457638
    -1.760953822 -6.259285117 18.211204909     0.000041346  0.000032054  0.054926264
  length of vectors
     4.039519703 12.520819127 19.337207471     0.248727318  0.084470222  0.054926288

VASP's OUTCAR for polymorph S61, relaxed in r2SCAN+D3(BJ)
  FREE ENERGIE OF THE ION-ELECTRON SYSTEM (eV)
  ---------------------------------------------------
  free  energy   TOTEN  =      -301.56755386 eV
  energy  without entropy=     -301.56755386  energy(sigma->0) =     -301.56755386
 Edisp (eV)   -1.91372
  in kB      -2.59541    -2.65518    -2.63615     0.00000     0.00000    -0.04241
  external pressure =       -2.63 kB  Pullay stress =        0.00 kB
 VOLUME and BASIS-vectors are now :
 -----------------------------------------------------------------------------
  energy-cutoff  :      600.00
  volume of cell :      472.01
      direct lattice vectors                 reciprocal lattice vectors
     6.976120636  0.000000000  0.022198268     0.143278273  0.000000000  0.021329860
     0.000000000  7.181620897  0.000000000     0.000000000  0.139244331  0.000000000
    -1.401889277  0.000000000  9.416858596    -0.000337748  0.000000000  0.106142245
  length of vectors
     6.976155954  7.181620897  9.520636499     0.144857262  0.139244331  0.106142783

VASP's OUTCAR for polymorph S61, relaxed in r2SCAN+D4
  FREE ENERGIE OF THE ION-ELECTRON SYSTEM (eV)
  ---------------------------------------------------
  free  energy   TOTEN  =      -301.01091214 eV
  energy  without entropy=     -301.01091214  energy(sigma->0) =     -301.01091214
  Edisp (eV):   -1.34093
  in kB      -4.79857    -4.62681    -4.24531     0.00000     0.00000     0.58641
  external pressure =       -4.56 kB  Pullay stress =        0.00 kB
 VOLUME and BASIS-vectors are now :
 -----------------------------------------------------------------------------
  energy-cutoff  :      600.00
  volume of cell :      476.94
      direct lattice vectors                 reciprocal lattice vectors
     6.998646414  0.000000000  0.046653169     0.142746440  0.000000000  0.020751778
     0.000000000  7.205540365  0.000000000     0.000000000  0.138782097  0.000000000
    -1.373564085  0.000000000  9.448413580    -0.000704835  0.000000000  0.105735408
  length of vectors
     6.998801908  7.205540365  9.547732583     0.144246950  0.138782097  0.105737757

VASP's OUTCAR for polymorph S61, relaxed in r2SCAN+rVV10
  FREE ENERGIE OF THE ION-ELECTRON SYSTEM (eV)
  ---------------------------------------------------
  free  energy   TOTEN  =      -290.83834860 eV
  energy  without entropy=     -290.83834860  energy(sigma->0) =     -290.83834860
  in kB      -3.85344    -4.45449    -4.07408     0.00000     0.00000    -0.00623
  external pressure =       -4.13 kB  Pullay stress =        0.00 kB
 VOLUME and BASIS-vectors are now :
 -----------------------------------------------------------------------------
  energy-cutoff  :      600.00
  volume of cell :      467.55
      direct lattice vectors                 reciprocal lattice vectors
    -0.000000000 -7.150473416  0.000000000    -0.000000000 -0.139850880 -0.000000000
    -6.960395826  0.000000000  0.289768776    -0.144330977  0.000000000 -0.015877252
     1.038159815 -0.000000000 -9.437314694    -0.004431622  0.000000000 -0.106449850
  length of vectors
     7.150473416  6.966424908  9.494244806     0.139850880  0.145201646  0.106542056
